# A comparison of methods: TlAgAs3AuO9

The nominal charges in TlAgAs3AuO9 are Tl +1, Ag +1, As +5, Au +1 and O -2.

VASP's OUTCAR for polymorph F1, relaxed in r2SCAN+D3(BJ)
  FREE ENERGIE OF THE ION-ELECTRON SYSTEM (eV)
  ---------------------------------------------------
  free  energy   TOTEN  =      -950.49155801 eV
  energy  without entropy=     -950.49155801  energy(sigma->0) =     -950.49155801
 Edisp (eV)   -6.10656
  in kB      -2.34930    -2.30971    -2.49634     0.00000     0.00000    -0.04265
  external pressure =       -2.39 kB  Pullay stress =        0.00 kB
 VOLUME and BASIS-vectors are now :
 -----------------------------------------------------------------------------
  energy-cutoff  :      600.00
  volume of cell :      847.28
      direct lattice vectors                 reciprocal lattice vectors
    -0.000000000 -8.443930162  0.000000000    -0.068278853 -0.118428265 -0.024275625
    -7.323148382  4.221965081  0.000666198    -0.136557706 -0.000000000 -0.048551250
     4.871742608  0.000000000-13.702510024    -0.000006639 -0.000000000 -0.072981690
  length of vectors
     8.443930162  8.453016729 14.542787113     0.138840058  0.144931815  0.072981691

VASP's OUTCAR for polymorph F1, relaxed in r2SCAN+D4
  FREE ENERGIE OF THE ION-ELECTRON SYSTEM (eV)
  ---------------------------------------------------
  free  energy   TOTEN  =      -950.29288752 eV
  energy  without entropy=     -950.29288752  energy(sigma->0) =     -950.29288752
  Edisp (eV):   -5.89981
  in kB      -2.38846    -2.35060    -2.48014     0.00000     0.00000    -0.04458
  external pressure =       -2.41 kB  Pullay stress =        0.00 kB
 VOLUME and BASIS-vectors are now :
 -----------------------------------------------------------------------------
  energy-cutoff  :      600.00
  volume of cell :      848.54
      direct lattice vectors                 reciprocal lattice vectors
     0.000000000 -8.446865675  0.000000000    -0.068255037 -0.118387108 -0.024256869
    -7.325715928  4.223432838  0.000701420    -0.136510075 -0.000000000 -0.048513738
     4.873516137  0.000000000-13.713312522    -0.000006982 -0.000000000 -0.072924323
  length of vectors
     8.446865675  8.455974177 14.553559697     0.138789961  0.144874371  0.072924323

VASP's OUTCAR for polymorph F1, relaxed in r2SCAN+rVV10
  FREE ENERGIE OF THE ION-ELECTRON SYSTEM (eV)
  ---------------------------------------------------
  free  energy   TOTEN  =      -926.50780240 eV
  energy  without entropy=     -926.50780240  energy(sigma->0) =     -926.50780240
  in kB      -2.82708    -2.89304    -2.93502     0.00000     0.00000    -0.06550
  external pressure =       -2.89 kB  Pullay stress =        0.00 kB
 VOLUME and BASIS-vectors are now :
 -----------------------------------------------------------------------------
  energy-cutoff  :      600.00
  volume of cell :      846.19
      direct lattice vectors                 reciprocal lattice vectors
     0.000000000 -8.440036352  0.000000000    -0.068297675 -0.118482902 -0.024296695
    -7.320249700  4.220018176 -0.001809654    -0.136595349 -0.000000000 -0.048593390
     4.871954655  0.000000000-13.694997261     0.000018050 -0.000000000 -0.073012944
  length of vectors
     8.440036352  8.449533262 14.535779722     0.138899603  0.144981402  0.073012946

VASP's OUTCAR for polymorph F2, relaxed in r2SCAN+D3(BJ)
  FREE ENERGIE OF THE ION-ELECTRON SYSTEM (eV)
  ---------------------------------------------------
  free  energy   TOTEN  =      -950.44797804 eV
  energy  without entropy=     -950.44797804  energy(sigma->0) =     -950.44797804
 Edisp (eV)   -6.06226
  in kB      -2.30748    -2.35868    -2.87746     0.03279    -0.05436    -0.03565
  external pressure =       -2.51 kB  Pullay stress =        0.00 kB
 VOLUME and BASIS-vectors are now :
 -----------------------------------------------------------------------------
  energy-cutoff  :      600.00
  volume of cell :      852.66
      direct lattice vectors                 reciprocal lattice vectors
     8.444291959 -0.000074808  0.000182271     0.118422752  0.068065756  0.048254442
    -4.221894300  7.346391436 -0.001436966     0.000000687  0.136126353  0.024059280
    -4.204544686 -2.429343533 13.745239455    -0.000001570  0.000013328  0.072754337
  length of vectors
     8.444291961  8.473125792 14.577774648     0.144863337  0.138236149  0.072754338

VASP's OUTCAR for polymorph F2, relaxed in r2SCAN+D4
  FREE ENERGIE OF THE ION-ELECTRON SYSTEM (eV)
  ---------------------------------------------------
  free  energy   TOTEN  =      -950.29345321 eV
  energy  without entropy=     -950.29345321  energy(sigma->0) =     -950.29345321
  Edisp (eV):   -5.89965
  in kB      -2.41183    -2.44522    -2.93586     0.03674    -0.05791    -0.03765
  external pressure =       -2.60 kB  Pullay stress =        0.00 kB
 VOLUME and BASIS-vectors are now :
 -----------------------------------------------------------------------------
  energy-cutoff  :      600.00
  volume of cell :      853.99
      direct lattice vectors                 reciprocal lattice vectors
     8.448225450 -0.000089385  0.000047545     0.118368502  0.068048157  0.048220649
    -4.223873579  7.348533058 -0.001670264     0.000001305  0.136087797  0.024045662
    -4.206718518 -2.430604008 13.756370169    -0.000000409  0.000016288  0.072696348
  length of vectors
     8.448225451  8.475968906 14.589106784     0.144799464  0.138195811  0.072696350

VASP's OUTCAR for polymorph F2, relaxed in r2SCAN+rVV10
  FREE ENERGIE OF THE ION-ELECTRON SYSTEM (eV)
  ---------------------------------------------------
  free  energy   TOTEN  =      -926.45538831 eV
  energy  without entropy=     -926.45538831  energy(sigma->0) =     -926.45538831
  in kB      -2.26769    -2.13820    -2.69920    -0.00223     0.05838     0.03963
  external pressure =       -2.37 kB  Pullay stress =        0.00 kB
 VOLUME and BASIS-vectors are now :
 -----------------------------------------------------------------------------
  energy-cutoff  :      600.00
  volume of cell :      851.29
      direct lattice vectors                 reciprocal lattice vectors
     8.439639613  0.001537277 -0.001968810     0.118495212 -0.068082445 -0.024265352
     4.218799990  7.342350702  0.000923651    -0.000030413  0.136216659 -0.024008658
     4.205311285  2.422479699 13.738968552     0.000016983 -0.000018914  0.072783805
  length of vectors
     8.439639982  8.468080541 14.570940525     0.138798926  0.138316285  0.072783809

VASP's OUTCAR for polymorph F1-8, relaxed in r2SCAN+D3(BJ)
  FREE ENERGIE OF THE ION-ELECTRON SYSTEM (eV)
  ---------------------------------------------------
  free  energy   TOTEN  =      -950.35352819 eV
  energy  without entropy=     -950.35352819  energy(sigma->0) =     -950.35352819
 Edisp (eV)   -6.08308
  in kB      -1.93079    -1.95311    -2.38575     0.04575    -0.00988     0.00495
  external pressure =       -2.09 kB  Pullay stress =        0.00 kB
 VOLUME and BASIS-vectors are now :
 -----------------------------------------------------------------------------
  energy-cutoff  :      600.00
  volume of cell :      850.31
      direct lattice vectors                 reciprocal lattice vectors
     8.447067891  0.000464030 -0.000577875     0.118386353 -0.068050128 -0.024247986
     4.223206480  7.347479634 -0.001110057    -0.000009133  0.136102683 -0.024212971
     4.207249939  2.437584291 13.700232933     0.000004993  0.000008157  0.072988475
  length of vectors
     8.447067923  8.474723073 14.537508441     0.138687106  0.138239677  0.072988476

VASP's OUTCAR for polymorph F1-8, relaxed in r2SCAN+D4
  FREE ENERGIE OF THE ION-ELECTRON SYSTEM (eV)
  ---------------------------------------------------
  free  energy   TOTEN  =      -950.20086591 eV
  energy  without entropy=     -950.20086591  energy(sigma->0) =     -950.20086591
  Edisp (eV):   -5.92284
  in kB      -2.34235    -2.31195    -2.63547     0.04786    -0.01318     0.00602
  external pressure =       -2.43 kB  Pullay stress =        0.00 kB
 VOLUME and BASIS-vectors are now :
 -----------------------------------------------------------------------------
  energy-cutoff  :      600.00
  volume of cell :      851.52
      direct lattice vectors                 reciprocal lattice vectors
     8.449500331  0.000458857 -0.000424556     0.118352670 -0.068027027 -0.024233130
     4.224417990  7.350044667 -0.001260271    -0.000008604  0.136054392 -0.024189705
     4.208708911  2.438010987 13.711035240     0.000003664  0.000010399  0.072930979
  length of vectors
     8.449500354  8.477550681 14.548182554     0.138644421  0.138188059  0.072930980

VASP's OUTCAR for polymorph F1-8, relaxed in r2SCAN+rVV10
  FREE ENERGIE OF THE ION-ELECTRON SYSTEM (eV)
  ---------------------------------------------------
  free  energy   TOTEN  =      -926.36376216 eV
  energy  without entropy=     -926.36376216  energy(sigma->0) =     -926.36376216
  in kB      -2.54373    -2.58839    -3.02365     0.07944     0.03710     0.00884
  external pressure =       -2.72 kB  Pullay stress =        0.00 kB
 VOLUME and BASIS-vectors are now :
 -----------------------------------------------------------------------------
  energy-cutoff  :      600.00
  volume of cell :      849.03
      direct lattice vectors                 reciprocal lattice vectors
     8.442243578 -0.000433457  0.000910745     0.118450188  0.068092343  0.048508529
    -4.221475614  7.344069764 -0.000831614     0.000004377  0.136169544  0.024232489
    -4.207253203 -2.436840330 13.694088646    -0.000007877  0.000003741  0.073022455
  length of vectors
     8.442243638  8.470904187 14.531594343     0.144983073  0.138308923  0.073022456

VASP's OUTCAR for polymorph S32, relaxed in r2SCAN+D3(BJ)
  FREE ENERGIE OF THE ION-ELECTRON SYSTEM (eV)
  ---------------------------------------------------
  free  energy   TOTEN  =      -475.54081677 eV
  energy  without entropy=     -475.54081677  energy(sigma->0) =     -475.54081677
 Edisp (eV)   -3.27312
  in kB      -2.71624    -2.56019    -2.83039     0.00000     0.00000     0.03607
  external pressure =       -2.70 kB  Pullay stress =        0.00 kB
 VOLUME and BASIS-vectors are now :
 -----------------------------------------------------------------------------
  energy-cutoff  :      600.00
  volume of cell :      388.88
      direct lattice vectors                 reciprocal lattice vectors
     1.437478220  0.000000000 -6.254115667    -0.000050461 -0.000000000 -0.159906307
     0.000000000 -8.466241527  0.000000000    -0.068078995 -0.118116167 -0.015647628
    -7.344941943  4.233120764  0.002317823    -0.136157991 -0.000000000 -0.031295255
  length of vectors
     6.417188357  8.466241527  8.477469488     0.159906314  0.137226189  0.139708237

VASP's OUTCAR for polymorph S32, relaxed in r2SCAN+D4
  FREE ENERGIE OF THE ION-ELECTRON SYSTEM (eV)
  ---------------------------------------------------
  free  energy   TOTEN  =      -475.41677358 eV
  energy  without entropy=     -475.41677358  energy(sigma->0) =     -475.41677358
  Edisp (eV):   -3.14413
  in kB      -2.70923    -2.52921    -2.79721     0.00000     0.00000     0.04502
  external pressure =       -2.68 kB  Pullay stress =        0.00 kB
 VOLUME and BASIS-vectors are now :
 -----------------------------------------------------------------------------
  energy-cutoff  :      600.00
  volume of cell :      389.53
      direct lattice vectors                 reciprocal lattice vectors
     1.436926894  0.000000000 -6.257233410    -0.000014089 -0.000000000 -0.159818274
     0.000000000 -8.470568221  0.000000000    -0.068034195 -0.118055834 -0.015623544
    -7.349394294  4.235284110  0.000647878    -0.136068389 -0.000000000 -0.031247089
  length of vectors
     6.420103492  8.470568221  8.482406994     0.159818275  0.137149287  0.139610125

VASP's OUTCAR for polymorph S32, relaxed in r2SCAN+rVV10
  FREE ENERGIE OF THE ION-ELECTRON SYSTEM (eV)
  ---------------------------------------------------
  free  energy   TOTEN  =      -463.60028398 eV
  energy  without entropy=     -463.60028398  energy(sigma->0) =     -463.60028398
  in kB      -2.89005    -2.85358    -2.98727     0.00000    -0.00000     0.14257
  external pressure =       -2.91 kB  Pullay stress =        0.00 kB
 VOLUME and BASIS-vectors are now :
 -----------------------------------------------------------------------------
  energy-cutoff  :      600.00
  volume of cell :      388.24
      direct lattice vectors                 reciprocal lattice vectors
     1.455530973 -0.000000000 -6.244813227     0.000528324  0.000000000 -0.160009751
     0.000000000 -8.461504080 -0.000000000    -0.068050568 -0.118182298 -0.015861116
    -7.341827135  4.230752040 -0.024241439    -0.136101135  0.000000000 -0.031722233
  length of vectors
     6.412196398  8.461504080  8.473622375     0.160010623  0.137293519  0.139749129

VASP's OUTCAR for polymorph S47, relaxed in r2SCAN+D3(BJ)
  FREE ENERGIE OF THE ION-ELECTRON SYSTEM (eV)
  ---------------------------------------------------
  free  energy   TOTEN  =      -950.53972117 eV
  energy  without entropy=     -950.53972117  energy(sigma->0) =     -950.53972117
 Edisp (eV)   -6.40821
  in kB      -2.84783    -2.66300    -2.55237     0.00000     0.00000     0.03198
  external pressure =       -2.69 kB  Pullay stress =        0.00 kB
 VOLUME and BASIS-vectors are now :
 -----------------------------------------------------------------------------
  energy-cutoff  :      600.00
  volume of cell :      800.35
      direct lattice vectors                 reciprocal lattice vectors
     0.000000000 -8.427778447 -0.000000000    -0.068442531 -0.118655231 -0.002495922
    -7.305453637  4.213889224  0.001496010    -0.136885061  0.000000000 -0.004991844
     0.474055880  0.000000000-12.999437567    -0.000015753  0.000000000 -0.076926980
  length of vectors
     8.427778447  8.433653863 13.008078492     0.137002458  0.136976051  0.076926981

VASP's OUTCAR for polymorph S47, relaxed in r2SCAN+D4
  FREE ENERGIE OF THE ION-ELECTRON SYSTEM (eV)
  ---------------------------------------------------
  free  energy   TOTEN  =      -950.29660551 eV
  energy  without entropy=     -950.29660551  energy(sigma->0) =     -950.29660551
  Edisp (eV):   -6.15498
  in kB      -3.01482    -2.96031    -2.61054     0.00000    -0.00000     0.04149
  external pressure =       -2.86 kB  Pullay stress =        0.00 kB
 VOLUME and BASIS-vectors are now :
 -----------------------------------------------------------------------------
  energy-cutoff  :      600.00
  volume of cell :      801.95
      direct lattice vectors                 reciprocal lattice vectors
     0.000000000 -8.431224692 -0.000000000    -0.068418948 -0.118606731 -0.002479066
    -7.307917969  4.215612346  0.000024836    -0.136837897  0.000000000 -0.004958132
     0.471599184  0.000000000-13.015514439    -0.000000261  0.000000000 -0.076831394
  length of vectors
     8.431224692  8.436649364 13.024055509     0.136948366  0.136927693  0.076831394

VASP's OUTCAR for polymorph S47, relaxed in r2SCAN+rVV10
  FREE ENERGIE OF THE ION-ELECTRON SYSTEM (eV)
  ---------------------------------------------------
  free  energy   TOTEN  =      -926.60916493 eV
  energy  without entropy=     -926.60916493  energy(sigma->0) =     -926.60916493
  in kB      -2.92894    -2.66320    -2.87342     0.00000    -0.00000    -0.06483
  external pressure =       -2.82 kB  Pullay stress =        0.00 kB
 VOLUME and BASIS-vectors are now :
 -----------------------------------------------------------------------------
  energy-cutoff  :      600.00
  volume of cell :      798.53
      direct lattice vectors                 reciprocal lattice vectors
     7.303123139 -4.210316410  0.021049802     0.068456130 -0.118755920  0.002682013
     7.303123139  4.210316410  0.021049802     0.068456130  0.118755920  0.002682013
    -0.508671562  0.000000000 12.983412619    -0.000221974 -0.000000000  0.077012656
  length of vectors
     8.429876331  8.429876331 12.993373311     0.137099976  0.137099976  0.077012976

VASP's OUTCAR for polymorph S50, relaxed in r2SCAN+D3(BJ)
  FREE ENERGIE OF THE ION-ELECTRON SYSTEM (eV)
  ---------------------------------------------------
  free  energy   TOTEN  =      -950.52927693 eV
  energy  without entropy=     -950.52927693  energy(sigma->0) =     -950.52927693
 Edisp (eV)   -6.40422
  in kB      -2.57817    -2.56240    -2.28776    -0.00000     0.00000     0.09351
  external pressure =       -2.48 kB  Pullay stress =        0.00 kB
 VOLUME and BASIS-vectors are now :
 -----------------------------------------------------------------------------
  energy-cutoff  :      600.00
  volume of cell :      800.84
      direct lattice vectors                 reciprocal lattice vectors
     0.000000000 -8.427632170  0.000000000    -0.068444855 -0.118657291 -0.027898562
    -7.304431620  4.213816085 -0.001764900    -0.136908283  0.000000000  0.021071249
    -2.002299390  4.213816085-13.009735527     0.000018573 -0.000000000 -0.076868372
  length of vectors
     8.427632170  8.432732085 13.820950305     0.139794780  0.138520307  0.076868374

VASP's OUTCAR for polymorph S50, relaxed in r2SCAN+D4
  FREE ENERGIE OF THE ION-ELECTRON SYSTEM (eV)
  ---------------------------------------------------
  free  energy   TOTEN  =      -950.28611120 eV
  energy  without entropy=     -950.28611120  energy(sigma->0) =     -950.28611120
  Edisp (eV):   -6.15131
  in kB      -2.74474    -2.87018    -2.38879    -0.00000     0.00000     0.12971
  external pressure =       -2.67 kB  Pullay stress =        0.00 kB
 VOLUME and BASIS-vectors are now :
 -----------------------------------------------------------------------------
  energy-cutoff  :      600.00
  volume of cell :      802.42
      direct lattice vectors                 reciprocal lattice vectors
     0.000000000 -8.431050031  0.000000000    -0.068415359 -0.118609188 -0.027850049
    -7.306955843  4.215525016 -0.003303182    -0.136865424  0.000000000  0.021074205
    -2.005726918  4.215525016-13.026098327     0.000034707 -0.000000000 -0.076774302
  length of vectors
     8.431050031  8.435772980 13.837370749     0.139729832  0.138478397  0.076774310

VASP's OUTCAR for polymorph S50, relaxed in r2SCAN+rVV10
  FREE ENERGIE OF THE ION-ELECTRON SYSTEM (eV)
  ---------------------------------------------------
  free  energy   TOTEN  =      -926.59694221 eV
  energy  without entropy=     -926.59694221  energy(sigma->0) =     -926.59694221
  in kB      -2.69256    -2.59526    -2.61558     0.00000    -0.00000     0.06264
  external pressure =       -2.63 kB  Pullay stress =        0.00 kB
 VOLUME and BASIS-vectors are now :
 -----------------------------------------------------------------------------
  energy-cutoff  :      600.00
  volume of cell :      799.11
      direct lattice vectors                 reciprocal lattice vectors
     7.303183198 -4.210808830  0.012053221     0.068416981 -0.118742033  0.028063593
     7.303183198  4.210808830  0.012053221     0.068544006  0.118742033 -0.048902585
     1.977374806  4.210808830 12.995983436    -0.000127025 -0.000000000  0.076966178
  length of vectors
     8.430156648  8.430156648 13.803496209     0.139886092  0.145565841  0.076966283

VASP's OUTCAR for polymorph S49, relaxed in r2SCAN+D3(BJ)
  FREE ENERGIE OF THE ION-ELECTRON SYSTEM (eV)
  ---------------------------------------------------
  free  energy   TOTEN  =      -950.52676098 eV
  energy  without entropy=     -950.52676098  energy(sigma->0) =     -950.52676098
 Edisp (eV)   -6.39985
  in kB      -2.60585    -2.88536    -2.52013    -0.00000    -0.00000    -0.24429
  external pressure =       -2.67 kB  Pullay stress =        0.00 kB
 VOLUME and BASIS-vectors are now :
 -----------------------------------------------------------------------------
  energy-cutoff  :      600.00
  volume of cell :      801.29
      direct lattice vectors                 reciprocal lattice vectors
    -0.000000000 -8.428126412 -0.000000000    -0.068466325 -0.118650332 -0.023456389
    -7.304229681  4.214063206  0.003997423    -0.136932651  0.000000000 -0.046912779
     4.460143876 -0.000000000-13.018613206    -0.000042046  0.000000000 -0.076827502
  length of vectors
     8.428126412  8.432681419 13.761437904     0.138981082  0.144745845  0.076827513

VASP's OUTCAR for polymorph S49, relaxed in r2SCAN+D4
  FREE ENERGIE OF THE ION-ELECTRON SYSTEM (eV)
  ---------------------------------------------------
  free  energy   TOTEN  =      -950.28387513 eV
  energy  without entropy=     -950.28387513  energy(sigma->0) =     -950.28387513
  Edisp (eV):   -6.14734
  in kB      -2.53246    -2.95631    -2.44717    -0.00000    -0.00000    -0.28572
  external pressure =       -2.65 kB  Pullay stress =        0.00 kB
 VOLUME and BASIS-vectors are now :
 -----------------------------------------------------------------------------
  energy-cutoff  :      600.00
  volume of cell :      802.87
      direct lattice vectors                 reciprocal lattice vectors
     0.000000000 -8.431569053 -0.000000000    -0.068449036 -0.118601887 -0.023446059
    -7.306747830  4.215784526  0.005964495    -0.136898072  0.000000000 -0.046892118
     4.465180353 -0.000000000-13.035763875    -0.000062638  0.000000000 -0.076733492
  length of vectors
     8.431569053  8.435723952 13.779295170     0.138929463  0.144706436  0.076733518

VASP's OUTCAR for polymorph S49, relaxed in r2SCAN+rVV10
  FREE ENERGIE OF THE ION-ELECTRON SYSTEM (eV)
  ---------------------------------------------------
  free  energy   TOTEN  =      -926.59333806 eV
  energy  without entropy=     -926.59333806  energy(sigma->0) =     -926.59333806
  in kB      -2.99950    -3.19759    -2.92956     0.00000    -0.00000    -0.21036
  external pressure =       -3.04 kB  Pullay stress =        0.00 kB
 VOLUME and BASIS-vectors are now :
 -----------------------------------------------------------------------------
  energy-cutoff  :      600.00
  volume of cell :      799.55
      direct lattice vectors                 reciprocal lattice vectors
     7.302922505 -4.211263584 -0.014359660     0.068511586 -0.118729210  0.023315514
     7.302922505  4.211263584 -0.014359660     0.068511586  0.118729210  0.023315514
    -4.426672392  0.000000000 13.007577347     0.000151266 -0.000000000  0.076929745
  length of vectors
     8.430161582  8.430161582 13.740178198     0.139047028  0.139047028  0.076929894

VASP's OUTCAR for polymorph S61, relaxed in r2SCAN+D3(BJ)
  FREE ENERGIE OF THE ION-ELECTRON SYSTEM (eV)
  ---------------------------------------------------
  free  energy   TOTEN  =      -950.47359565 eV
  energy  without entropy=     -950.47359565  energy(sigma->0) =     -950.47359565
 Edisp (eV)   -6.40094
  in kB      -2.61886    -2.83715    -2.40308     0.04554     0.17803     0.03854
  external pressure =       -2.62 kB  Pullay stress =        0.00 kB
 VOLUME and BASIS-vectors are now :
 -----------------------------------------------------------------------------
  energy-cutoff  :      600.00
  volume of cell :      801.20
      direct lattice vectors                 reciprocal lattice vectors
     8.424939273  0.001166531 -0.003243052     0.118701653 -0.068391574 -0.007881336
     4.210817835  7.307919964  0.003919276    -0.000027015  0.136864645 -0.020950945
     2.012254203  1.992689135 13.014894154     0.000029586 -0.000058257  0.076839392
  length of vectors
     8.424939978  8.434257312 13.319438682     0.137221009  0.138458924  0.076839420

VASP's OUTCAR for polymorph S61, relaxed in r2SCAN+D4
  FREE ENERGIE OF THE ION-ELECTRON SYSTEM (eV)
  ---------------------------------------------------
  free  energy   TOTEN  =      -950.23254983 eV
  energy  without entropy=     -950.23254983  energy(sigma->0) =     -950.23254983
  Edisp (eV):   -6.14834
  in kB      -2.68511    -2.91961    -2.44685     0.04195     0.18375     0.01244
  external pressure =       -2.68 kB  Pullay stress =        0.00 kB
 VOLUME and BASIS-vectors are now :
 -----------------------------------------------------------------------------
  energy-cutoff  :      600.00
  volume of cell :      802.77
      direct lattice vectors                 reciprocal lattice vectors
     8.428001053  0.001409575 -0.004853399     0.118659014 -0.068368163 -0.007845518
     4.212558563  7.310866014  0.003513623    -0.000034936  0.136812892 -0.020933122
     2.010559449  1.994223548 13.030318318     0.000044206 -0.000062357  0.076746818
  length of vectors
     8.428002568  8.437678820 13.334484329     0.137170403  0.138405073  0.076746856

VASP's OUTCAR for polymorph S61, relaxed in r2SCAN+rVV10
  FREE ENERGIE OF THE ION-ELECTRON SYSTEM (eV)
  ---------------------------------------------------
  free  energy   TOTEN  =      -926.54157128 eV
  energy  without entropy=     -926.54157128  energy(sigma->0) =     -926.54157128
  in kB      -2.60830    -3.00895    -2.63268     0.07490    -0.15270    -0.05786
  external pressure =       -2.75 kB  Pullay stress =        0.00 kB
 VOLUME and BASIS-vectors are now :
 -----------------------------------------------------------------------------
  energy-cutoff  :      600.00
  volume of cell :      799.33
      direct lattice vectors                 reciprocal lattice vectors
     8.421239211 -0.007155065  0.011769707     0.118764996  0.068418458  0.028980926
    -4.207067606  7.307803615 -0.011603626     0.000087306  0.136923264  0.020770894
    -2.035937745 -1.969812590 12.993707657    -0.000107499  0.000060302  0.076952626
  length of vectors
     8.421250475  8.432291869 13.298933898     0.140093196  0.138489775  0.076952724

VASP's OUTCAR for polymorph S1767, relaxed in r2SCAN+D3(BJ)
  FREE ENERGIE OF THE ION-ELECTRON SYSTEM (eV)
  ---------------------------------------------------
  free  energy   TOTEN  =      -236.40247568 eV
  energy  without entropy=     -236.40247568  energy(sigma->0) =     -236.40247568
 Edisp (eV)   -1.36103
  in kB      -2.30868    -2.41012    -2.25654    -0.04462    -0.04251    -0.06807
  external pressure =       -2.33 kB  Pullay stress =        0.00 kB
 VOLUME and BASIS-vectors are now :
 -----------------------------------------------------------------------------
  energy-cutoff  :      600.00
  volume of cell :      240.67
      direct lattice vectors                 reciprocal lattice vectors
     5.735246447 -0.009096323 -0.028152709     0.174270472 -0.041850794 -0.004802608
     1.439308153  5.996796057 -0.029518059     0.000082021  0.166553383 -0.037105257
     0.566245797  1.556171167  6.986395933     0.000702595  0.000535057  0.142959192
  length of vectors
     5.735322757  6.167174574  7.179974313     0.179289574  0.170636562  0.142961920

VASP's OUTCAR for polymorph S1767, relaxed in r2SCAN+D4
  FREE ENERGIE OF THE ION-ELECTRON SYSTEM (eV)
  ---------------------------------------------------
  free  energy   TOTEN  =      -236.43942896 eV
  energy  without entropy=     -236.43942896  energy(sigma->0) =     -236.43942896
  Edisp (eV):   -1.39895
  in kB      -1.97000    -2.04121    -1.98920    -0.00732    -0.00681    -0.01180
  external pressure =       -2.00 kB  Pullay stress =        0.00 kB
 VOLUME and BASIS-vectors are now :
 -----------------------------------------------------------------------------
  energy-cutoff  :      600.00
  volume of cell :      240.54
      direct lattice vectors                 reciprocal lattice vectors
     5.734640272 -0.007968738 -0.022068999     0.174301394 -0.041887776 -0.005003153
     1.440328458  5.996996470 -0.029898701     0.000088778  0.166544015 -0.037067272
     0.573916662  1.554018736  6.983612708     0.000551192  0.000580649  0.143017857
  length of vectors
     5.734688273  6.167609477  7.177409074     0.179333748  0.170619165  0.143020098

VASP's OUTCAR for polymorph S1767, relaxed in r2SCAN+rVV10
  FREE ENERGIE OF THE ION-ELECTRON SYSTEM (eV)
  ---------------------------------------------------
  free  energy   TOTEN  =      -230.26645977 eV
  energy  without entropy=     -230.26645977  energy(sigma->0) =     -230.26645977
  in kB      -2.54490    -2.89205    -2.36122    -0.05371    -0.01465    -0.14140
  external pressure =       -2.60 kB  Pullay stress =        0.00 kB
 VOLUME and BASIS-vectors are now :
 -----------------------------------------------------------------------------
  energy-cutoff  :      600.00
  volume of cell :      236.15
      direct lattice vectors                 reciprocal lattice vectors
     5.707362585 -0.052598612  0.003465795     0.174809594 -0.044081078 -0.005868480
     1.496427246  5.925793874  0.063808232     0.001577059  0.168744279 -0.036104577
     0.609697597  1.488270632  6.982457791    -0.000101180 -0.001520166  0.143548896
  length of vectors
     5.707606004  6.112151751  7.165291163     0.180377312  0.172570737  0.143556981

VASP's OUTCAR for Au, relaxed in r2SCAN+D3(BJ)
  FREE ENERGIE OF THE ION-ELECTRON SYSTEM (eV)
  ---------------------------------------------------
  free  energy   TOTEN  =       -50.19988964 eV
  energy  without entropy=      -50.19871625  energy(sigma->0) =      -50.19930294
 Edisp (eV)   -0.31225
  in kB      -0.00348    -0.00348    -0.00348     0.00000    -0.00000    -0.00000
  external pressure =       -0.00 kB  Pullay stress =        0.00 kB
 VOLUME and BASIS-vectors are now :
 -----------------------------------------------------------------------------
  energy-cutoff  :      600.00
  volume of cell :       17.21
      direct lattice vectors                 reciprocal lattice vectors
     0.000000000  2.049154657  2.049154657    -0.244003057  0.244003057  0.244003057
     2.049154657  0.000000000  2.049154657     0.244003057 -0.244003057  0.244003057
     2.049154657  2.049154657  0.000000000     0.244003057  0.244003057 -0.244003057
  length of vectors
     2.897942307  2.897942307  2.897942307     0.422625691  0.422625691  0.422625691

VASP's OUTCAR for Au, relaxed in r2SCAN+D4
  FREE ENERGIE OF THE ION-ELECTRON SYSTEM (eV)
  ---------------------------------------------------
  free  energy   TOTEN  =       -50.11565613 eV
  energy  without entropy=      -50.11439969  energy(sigma->0) =      -50.11502791
  Edisp (eV):   -0.22613
  in kB       0.04073     0.04073     0.04073     0.00000     0.00000     0.00000
  external pressure =        0.04 kB  Pullay stress =        0.00 kB
 VOLUME and BASIS-vectors are now :
 -----------------------------------------------------------------------------
  energy-cutoff  :      600.00
  volume of cell :       17.33
      direct lattice vectors                 reciprocal lattice vectors
    -0.000000000  2.053960761  2.053960761    -0.243432109  0.243432109  0.243432109
     2.053960761  0.000000000  2.053960761     0.243432109 -0.243432109  0.243432109
     2.053960761  2.053960761  0.000000000     0.243432109  0.243432109 -0.243432109
  length of vectors
     2.904739165  2.904739165  2.904739165     0.421636781  0.421636781  0.421636781

VASP's OUTCAR for Au, relaxed in r2SCAN+rVV10
  FREE ENERGIE OF THE ION-ELECTRON SYSTEM (eV)
  ---------------------------------------------------
  free  energy   TOTEN  =       -49.42732937 eV
  energy  without entropy=      -49.42616347  energy(sigma->0) =      -49.42674642
  in kB      -0.28720    -0.28720    -0.28720    -0.00000    -0.00000     0.00000
  external pressure =       -0.29 kB  Pullay stress =        0.00 kB
 VOLUME and BASIS-vectors are now :
 -----------------------------------------------------------------------------
  energy-cutoff  :      600.00
  volume of cell :       17.27
      direct lattice vectors                 reciprocal lattice vectors
    -0.000000000  2.051378530  2.051378530    -0.243738536  0.243738536  0.243738536
     2.051378530  0.000000000  2.051378530     0.243738536 -0.243738536  0.243738536
     2.051378530  2.051378530  0.000000000     0.243738536  0.243738536 -0.243738536
  length of vectors
     2.901087338  2.901087338  2.901087338     0.422167528  0.422167528  0.422167528

VASP's OUTCAR for AgAsO3 (R-3), relaxed in r2SCAN+D3(BJ)
  FREE ENERGIE OF THE ION-ELECTRON SYSTEM (eV)
  ---------------------------------------------------
  free  energy   TOTEN  =      -115.12625042 eV
  energy  without entropy=     -115.12625042  energy(sigma->0) =     -115.12625042
 Edisp (eV)   -1.17128
  in kB      -5.34222    -5.34222    -5.08999     0.00004     0.00000    -0.00000
  external pressure =       -5.26 kB  Pullay stress =        0.00 kB
 VOLUME and BASIS-vectors are now :
 -----------------------------------------------------------------------------
  energy-cutoff  :      600.00
  volume of cell :      117.99
      direct lattice vectors                 reciprocal lattice vectors
    -2.445636299  4.235966327  0.000000000    -0.204445771  0.118036821 -0.117065166
     2.445636299  4.235966327  0.000000000     0.204445771  0.118036821  0.058532583
     2.445636299 -1.411988776 -5.694833797    -0.000000000  0.000000000 -0.175597750
  length of vectors
     4.891272599  4.891272599  6.356569923     0.263505252  0.243221767  0.175597750

VASP's OUTCAR for AgAsO3 (R-3), relaxed in r2SCAN+D4
  FREE ENERGIE OF THE ION-ELECTRON SYSTEM (eV)
  ---------------------------------------------------
  free  energy   TOTEN  =      -115.08588832 eV
  energy  without entropy=     -115.08588832  energy(sigma->0) =     -115.08588832
  Edisp (eV):   -1.12952
  in kB      -5.28980    -5.28980    -5.02480     0.00004     0.00000    -0.00000
  external pressure =       -5.20 kB  Pullay stress =        0.00 kB
 VOLUME and BASIS-vectors are now :
 -----------------------------------------------------------------------------
  energy-cutoff  :      600.00
  volume of cell :      118.14
      direct lattice vectors                 reciprocal lattice vectors
    -2.446513313  4.237485360 -0.000000000    -0.204372483  0.117994508 -0.117000896
     2.446513313  4.237485360 -0.000000000     0.204372483  0.117994508  0.058500448
     2.446513313 -1.412495120 -5.697962048     0.000000000 -0.000000000 -0.175501344
  length of vectors
     4.893026626  4.893026626  6.359822431     0.263400883  0.243131894  0.175501344

VASP's OUTCAR for AgAsO3 (R-3), relaxed in r2SCAN+rVV10
  FREE ENERGIE OF THE ION-ELECTRON SYSTEM (eV)
  ---------------------------------------------------
  free  energy   TOTEN  =      -111.06518643 eV
  energy  without entropy=     -111.06518643  energy(sigma->0) =     -111.06518643
  in kB      -5.29245    -5.29245    -5.59369    -0.00005     0.00000     0.00000
  external pressure =       -5.39 kB  Pullay stress =        0.00 kB
 VOLUME and BASIS-vectors are now :
 -----------------------------------------------------------------------------
  energy-cutoff  :      600.00
  volume of cell :      117.95
      direct lattice vectors                 reciprocal lattice vectors
    -2.445774816  4.236206245 -0.000000000    -0.204434193  0.118030136  0.058561343
     2.445774816  4.236206245 -0.000000000     0.204434193  0.118030136 -0.117122686
    -2.445774816 -1.412068748 -5.692037044    -0.000000000 -0.000000000 -0.175684029
  length of vectors
     4.891549632  4.891549632  6.354135529     0.243215713  0.263518834  0.175684029

VASP's OUTCAR for TlAs2O6, relaxed in r2SCAN+D3(BJ)
  FREE ENERGIE OF THE ION-ELECTRON SYSTEM (eV)
  ---------------------------------------------------
  free  energy   TOTEN  =      -261.22920989 eV
  energy  without entropy=     -261.22920989  energy(sigma->0) =     -261.22920989
 Edisp (eV)   -1.72317
  in kB      -1.89408    -1.89408    -1.74384     0.00000     0.00000     0.00000
  external pressure =       -1.84 kB  Pullay stress =        0.00 kB
 VOLUME and BASIS-vectors are now :
 -----------------------------------------------------------------------------
  energy-cutoff  :      600.00
  volume of cell :      230.56
      direct lattice vectors                 reciprocal lattice vectors
     4.865077391  0.000000000  0.000000000     0.205546576  0.118672371 -0.000000000
    -2.432538696  4.213280612  0.000000000     0.000000000  0.237344742  0.000000000
     0.000000000  0.000000000 11.247917253     0.000000000 -0.000000000  0.088905348
  length of vectors
     4.865077391  4.865077391 11.247917253     0.237344742  0.237344742  0.088905348

VASP's OUTCAR for TlAs2O6, relaxed in r2SCAN+D4
  FREE ENERGIE OF THE ION-ELECTRON SYSTEM (eV)
  ---------------------------------------------------
  free  energy   TOTEN  =      -261.31242181 eV
  energy  without entropy=     -261.31242181  energy(sigma->0) =     -261.31242181
  Edisp (eV):   -1.80259
  in kB      -1.83988    -1.83988    -1.45077    -0.00000    -0.00000    -0.00000
  external pressure =       -1.71 kB  Pullay stress =        0.00 kB
 VOLUME and BASIS-vectors are now :
 -----------------------------------------------------------------------------
  energy-cutoff  :      600.00
  volume of cell :      226.82
      direct lattice vectors                 reciprocal lattice vectors
     4.863670289  0.000000000  0.000000000     0.205606042  0.118706704  0.000000000
    -2.431835144  4.212062025  0.000000000     0.000000000  0.237413408  0.000000000
     0.000000000  0.000000000 11.072036477     0.000000000  0.000000000  0.090317622
  length of vectors
     4.863670289  4.863670289 11.072036477     0.237413408  0.237413408  0.090317622

VASP's OUTCAR for TlAs2O6, relaxed in r2SCAN+rVV10
  FREE ENERGIE OF THE ION-ELECTRON SYSTEM (eV)
  ---------------------------------------------------
  free  energy   TOTEN  =      -254.80419553 eV
  energy  without entropy=     -254.80419553  energy(sigma->0) =     -254.80419553
  in kB      -1.91865    -1.91865    -2.00598    -0.00000     0.00000    -0.00000
  external pressure =       -1.95 kB  Pullay stress =        0.00 kB
 VOLUME and BASIS-vectors are now :
 -----------------------------------------------------------------------------
  energy-cutoff  :      600.00
  volume of cell :      226.38
      direct lattice vectors                 reciprocal lattice vectors
     4.862588045  0.000000000  0.000000000     0.205651803  0.118733124 -0.000000000
    -2.431294023  4.211124775  0.000000000     0.000000000  0.237466248  0.000000000
     0.000000000  0.000000000 11.055398865     0.000000000 -0.000000000  0.090453543
  length of vectors
     4.862588045  4.862588045 11.055398865     0.237466248  0.237466248  0.090453543

VASP's OUTCAR for AgAsO3 (Pca2_1), relaxed in r2SCAN+D3(BJ)
  FREE ENERGIE OF THE ION-ELECTRON SYSTEM (eV)
  ---------------------------------------------------
  free  energy   TOTEN  =     -1376.79642127 eV
  energy  without entropy=    -1376.79642127  energy(sigma->0) =    -1376.79642127
 Edisp (eV)  -12.59349
  in kB      -4.88612    -5.23107    -4.85796     0.00000     0.00000     0.00000
  external pressure =       -4.99 kB  Pullay stress =        0.00 kB
 VOLUME and BASIS-vectors are now :
 -----------------------------------------------------------------------------
  energy-cutoff  :      600.00
  volume of cell :     1576.42
      direct lattice vectors                 reciprocal lattice vectors
     0.000000000  6.558821439  0.000000000     0.000000000  0.152466416  0.000000000
     0.000000000  0.000000000 12.430481371     0.000000000  0.000000000  0.080447407
    19.335589568  0.000000000  0.000000000     0.051718102  0.000000000  0.000000000
  length of vectors
     6.558821439 12.430481371 19.335589568     0.152466416  0.080447407  0.051718102

VASP's OUTCAR for AgAsO3 (Pca2_1), relaxed in r2SCAN+D4
  FREE ENERGIE OF THE ION-ELECTRON SYSTEM (eV)
  ---------------------------------------------------
  free  energy   TOTEN  =     -1376.47495343 eV
  energy  without entropy=    -1376.47495343  energy(sigma->0) =    -1376.47495343
  Edisp (eV):  -12.25119
  in kB      -4.73490    -5.08237    -4.73657     0.00000     0.00000     0.00000
  external pressure =       -4.85 kB  Pullay stress =        0.00 kB
 VOLUME and BASIS-vectors are now :
 -----------------------------------------------------------------------------
  energy-cutoff  :      600.00
  volume of cell :     1579.23
      direct lattice vectors                 reciprocal lattice vectors
     0.000000000  6.561996500  0.000000000     0.000000000  0.152392645  0.000000000
     0.000000000  0.000000000 12.437536846     0.000000000  0.000000000  0.080401772
    19.349713254  0.000000000  0.000000000     0.051680352  0.000000000  0.000000000
  length of vectors
     6.561996500 12.437536846 19.349713254     0.152392645  0.080401772  0.051680352

VASP's OUTCAR for AgAsO3 (Pca2_1), relaxed in r2SCAN+rVV10
  FREE ENERGIE OF THE ION-ELECTRON SYSTEM (eV)
  ---------------------------------------------------
  free  energy   TOTEN  =     -1327.78118839 eV
  energy  without entropy=    -1327.78118839  energy(sigma->0) =    -1327.78118839
  in kB      -4.82962    -4.40593    -4.45170     0.00000     0.00000     0.00000
  external pressure =       -4.56 kB  Pullay stress =        0.00 kB
 VOLUME and BASIS-vectors are now :
 -----------------------------------------------------------------------------
  energy-cutoff  :      600.00
  volume of cell :     1565.76
      direct lattice vectors                 reciprocal lattice vectors
     0.000000000  6.549648317  0.000000000     0.000000000  0.152679953  0.000000000
     0.000000000  0.000000000 12.391854352     0.000000000  0.000000000  0.080698172
    19.291773872  0.000000000  0.000000000     0.051835565  0.000000000  0.000000000
  length of vectors
     6.549648317 12.391854352 19.291773872     0.152679953  0.080698172  0.051835565
